# Optical properties: Zn5Fe5Co5Br24O3, polymorph S526

The nominal charges in Zn5Fe5Co5Br24O3 are Zn +2, Fe +2, Co +2, Br -1 and O -2.

Optical properties of Zn5Fe5Co5Br24O3 in polymorph S526
Structure: S526 (P1), 42 atoms
Spins: collinear, with opposed sublattices, the lowest order found in this cell; U − J: Fe 2.1 eV, Co 2.3 eV, as calculated in VASP for this composition, chosen within the range tried to match HSE06's moment
Method: independent electrons in r²SCAN+rVV10+U, shifted by 1.03 eV to HSE06's gap
Left out: excitons, local fields (not in the ±; a field response has them), transitions that need a phonon, spin–orbit coupling in the spectrum, bands over 25 eV up, transitions within an open shell
Not converged: absorption just above the edge, and so its onset and a film's efficiency


VASP, diagonal of the static dielectric tensor before the shift (principal values and birefringence use the whole tensor)
     E(ev)        X           Y           Z
    0.000000    4.312512    4.379899    4.082524

VASP, HSE06's levels at the band edges (eV)
 spin component 1
 k-point     1 :       0.0000    0.0000    0.0000
  band No.  band energies     occupation
    198       0.9689      1.00000
    199       1.6621      1.00000
    200       4.2298      0.00000
    201       4.2523      0.00000
 spin component 2
 k-point     2 :       0.5000    0.0000    0.0000
  band No.  band energies     occupation
    211       0.7775      1.00000
    212       1.1464      1.00000
    213       4.0036      0.00000
    214       4.6689      0.00000

Direct transitions in r²SCAN+rVV10+U, with oscillator strengths f along x, y, z
lowest: 1.343 eV at Γ in spin 1, (Fe d 69% and Co d 15%) → (Co d 92%), f = 0.0000, 0.0000, 0.0002
lowest with f ≥ 0.05: 1.968 eV at Γ in spin 1, (Fe d 69% and Co d 15%) → (Co d 61% and Fe d 25%), f = 0.0000, 0.2168, 0.2175

First and highest prominent peaks of the mean ε₂ below 12 eV
3.00 eV: 0.51, Fe d → Co d 42% and Fe d → Fe d 22%
9.20 eV: 5.65, Br p → Br p 14% and Br p → Br d 11%
10.80 eV: 5.06, Br p → Br d 16% and Br p → Br p 13%

Gap within each spin, in r²SCAN+U and in HSE06, both at 500 eV on a 2×2×1 mesh plus the band edges' points, with no rVV10 (eV)
spin 1: 1.30, 2.35
spin 2: 1.56, 2.80
with every transition shifted by one spin's change, 1.25 eV: mean permittivity 3.79, mean index at 589 nm 1.999

Highest prominent peak of the loss function below 25 eV
23.3 eV: 2.20
the last 2 eV aren't reliable (no local fields, and the bands are running out)

Colour of daylight after 10 µm (CIELAB)
after the shift: L* 99, a* -12, b* 33
with no shift: L* 28, a* -58, b* 43

Values (± is the change between k-meshes, and at least the last digit; the spectrum's two meshes share their count along a₃)
Gap in r²SCAN+rVV10+U (eV): 1.31
Gap in HSE06 (eV): 2.34 ± 0.08
Least direct gap after the shift (eV): 2.38 ± 0.08
Mean electronic permittivity after the shift: 3.86 ± 0.06
Most that the missing bands could add to it, by the sum rule: 0.39
Mean permittivity with no shift: 4.26
Mean index at 589 nm: 2.024 ± 0.018
Birefringence at 589 nm without local fields: 0.089 ± 0.017
Energy at which absorption first reaches 1 per µm (eV): 2.86 ± 0.08
Absorption 0.5 eV above the least direct gap (1/µm): 1.3 ± 0.2
Ideal solar efficiency of a 500 nm film (%): 4.0 ± 0.6
Solar limit of a perfect absorber with the same gap (%): 15.6 ± 1.5



Wall time and hardware
r²SCAN+rVV10+U, self-consistent (for the spectrum), in VASP at 600 eV, 42 atoms of S526 (P1), 5 k-points, 255 bands: 3240 s on 60 CPU cores (Intel(R) Xeon(R) Processor)
r²SCAN+rVV10+U, dielectric function at the held density (for the spectrum), in VASP at 600 eV, 42 atoms of S526 (P1), 4 k-points, 540 bands: 554 s on 60 CPU cores (Intel(R) Xeon(R) Processor)
r²SCAN+rVV10+U, dielectric function at the held density (for the spectrum), in VASP at 600 eV, 42 atoms of S526 (P1), 5 k-points, 540 bands: 737 s on 60 CPU cores (Intel(R) Xeon(R) Processor)
r²SCAN+rVV10+U, dipoles at single k-points at the held density (for the spectrum), in VASP at 600 eV, 42 atoms of S526 (P1), 3 k-points, 300 bands: 622 s on 60 CPU cores (Intel(R) Xeon(R) Processor)
r²SCAN+U, self-consistent (for HSE06's gap), in VASP at 500 eV, 42 atoms of S526 (P1), 4 k-points, 255 bands: 1028 s on 30 CPU cores (Intel(R) Xeon(R) Processor)
r²SCAN+U, continued with the band edges' points (for HSE06's gap), in VASP at 500 eV, 42 atoms of S526 (P1), 6 k-points, 250 bands: 354 s on 30 CPU cores (Intel(R) Xeon(R) Processor)
HSE06, self-consistent from converged r²SCAN+U orbitals (for HSE06's gap), in VASP at 500 eV, 42 atoms of S526 (P1), 6 k-points, 230 bands: 2518 s on 30 CPU cores (Intel(R) Xeon(R) Processor)
r²SCAN+U, self-consistent (for the error bar of HSE06's gap), in VASP at 500 eV, 42 atoms of S526 (P1), 1 k-point, 255 bands: 683 s on 60 CPU cores (Intel(R) Xeon(R) Processor)
r²SCAN+U, continued with the band edges' points (for the error bar of HSE06's gap), in VASP at 500 eV, 42 atoms of S526 (P1), 3 k-points, 250 bands: 319 s on 60 CPU cores (Intel(R) Xeon(R) Processor)
HSE06, self-consistent from converged r²SCAN+U orbitals (for the error bar of HSE06's gap), in VASP at 500 eV, 42 atoms of S526 (P1), 3 k-points, 240 bands: 460 s on 60 CPU cores (Intel(R) Xeon(R) Processor)

Further known sources of error: the limited number of empty bands.
